# A search under pressure: Yb5Tl3F24

DFT here is VASP in r²SCAN+rVV10.

S6 at 15 GPa, as DFT relaxed it:
Cm; a 8.323, b 13.212, c 7.426, α 90.0, β 124.0, γ 90.0
Yb 2a 0.874 0.000 0.131
Yb 2a 0.439 0.000 0.631
Yb 4b 0.245 0.750 0.370
Yb 2a 0.375 0.000 0.131
Tl 4b 0.305 0.750 0.868
Tl 2a 0.937 0.000 0.632
F 4b 0.061 0.750 0.513
F 2a 0.124 0.000 0.473
F 2a 0.545 0.000 0.982
F 4b 0.649 0.750 0.026
F 4b 0.205 0.908 0.829
F 4b 0.484 0.655 0.169
F 4b 0.875 0.657 0.670
F 4b 0.316 0.906 0.332
F 2a 0.621 0.000 0.479
F 2a 0.048 0.000 0.987
F 4b 0.704 0.908 0.828
F 4b 0.984 0.655 0.169
F 4b 0.376 0.658 0.670
F 4b 0.813 0.905 0.331
Yb has 9 F at 2.19–2.34 Å; Tl has 9 F at 2.18–2.42 Å.

VASP's OSZICAR for S6 at 15 GPa, and the stress from its OUTCAR, to which the script adds a correction for the finite basis (the Pulay stress):
       N       E                     dE             d eps       ncg     rms          rms(c)
DAV:   1    -0.505774872698E+03   -0.50577E+03   -0.36026E-04 33650   0.532E-02    0.156E-01
DAV:   2    -0.505774874550E+03   -0.18526E-05   -0.27282E-05 20140   0.413E-02    0.128E-01
DAV:   3    -0.505774872721E+03    0.18294E-05   -0.34733E-06 17090   0.763E-02    0.901E-02
DAV:   4    -0.505774869128E+03    0.35934E-05   -0.32351E-06 16210   0.141E-01    0.325E-02
DAV:   5    -0.505774869492E+03   -0.36442E-06   -0.26877E-06 14500   0.291E-02
   1 F= -.50577487E+03 E0= -.50577487E+03  d E =-.881041E-23  mag=     5.0000
  in kB     137.75769   137.96813   137.59526    -0.00000     0.00000     0.02039
  external pressure =      137.77 kB  Pullay stress =        0.00 kB

YbF3 at 15 GPa, as DFT relaxed it:
P31c; a 6.480, b 6.480, c 13.231, α 90.0, β 90.0, γ 120.0
Yb 6c 0.673 0.013 0.878
Yb 6c 0.324 0.999 0.624
F 6c 0.297 0.967 0.956
F 6c 0.741 0.980 0.717
F 6c 0.431 0.069 0.784
F 6c 0.623 0.975 0.546
F 2a 0.000 0.000 0.859
F 2a 0.000 0.000 0.572
F 2b 0.333 0.667 0.857
F 2b 0.667 0.333 0.927
F 2b 0.667 0.333 0.630
F 2b 0.333 0.667 0.661
Yb has 10 F at 2.17–2.58 Å.

VASP's OSZICAR for YbF3 at 15 GPa, and the stress from its OUTCAR, to which the script adds a correction for the finite basis (the Pulay stress):
       N       E                     dE             d eps       ncg     rms          rms(c)
DAV:   1    -0.715944915723E+03   -0.71594E+03   -0.40229E-04 16683   0.780E-02    0.147E-01
DAV:   2    -0.715944918551E+03   -0.28276E-05   -0.30117E-05 11130   0.282E-02    0.141E-01
DAV:   3    -0.715944918638E+03   -0.87224E-07   -0.39987E-06  9888   0.260E-02    0.103E-01
DAV:   4    -0.715944917945E+03    0.69274E-06   -0.18103E-06  9564   0.590E-02    0.477E-02
DAV:   5    -0.715944918349E+03   -0.40398E-06   -0.40146E-06  8691   0.168E-02
   1 F= -.71594492E+03 E0= -.71594492E+03  d E =-.168078E-17  mag=    12.0000
  in kB     138.31326   138.31326   138.52461     0.00000     0.00000     0.00000
  external pressure =      138.38 kB  Pullay stress =        0.00 kB

TlF3 at 15 GPa, as DFT relaxed it:
Pnma; a 6.120, b 6.666, c 4.221, α 90.0, β 90.0, γ 90.0
Tl 4c 0.129 0.750 0.443
F 8d 0.673 0.435 0.890
F 4c 0.022 0.250 0.085
Tl has 9 F at 2.20–2.41 Å.

VASP's OSZICAR for TlF3 at 15 GPa, and the stress from its OUTCAR, to which the script adds a correction for the finite basis (the Pulay stress):
       N       E                     dE             d eps       ncg     rms          rms(c)
DAV:   1    -0.276020627473E+03   -0.27602E+03   -0.34725E+00  9634   0.220E+01    0.144E+00
DAV:   2    -0.276017092190E+03    0.35353E-02   -0.19412E-01 11112   0.418E+00    0.765E-01
DAV:   3    -0.276016161104E+03    0.93109E-03   -0.23700E-02 10644   0.154E+00    0.251E-01
DAV:   4    -0.276016161489E+03   -0.38512E-06   -0.16061E-03 12216   0.481E-01    0.829E-02
DAV:   5    -0.276016136672E+03    0.24817E-04   -0.17584E-04 10912   0.147E-01    0.217E-02
DAV:   6    -0.276016129876E+03    0.67964E-05   -0.13351E-05  6608   0.686E-02    0.107E-02
DAV:   7    -0.276016131736E+03   -0.18602E-05   -0.19379E-05  6584   0.356E-02
   1 F= -.27601613E+03 E0= -.27601613E+03  d E =-.160324E-17
  in kB     145.67409   145.24166   145.74255     0.00000     0.00000     0.00000
  external pressure =      145.55 kB  Pullay stress =        0.00 kB
